# Thermodynamic integration for S1: CsRbAgBrF2

Its self-consistent runs, the preliminary ones and those for corrections included. Energies and band edges depend on the cutoff and k-points, and different programs and functionals share no zero
| Program | Functional | Cutoff (eV) | Cell | Å³/atom | k-points | Energy (eV) | Pressure (GPa) | Largest force (eV/Å) |
| --- | --- | --- | --- | --- | --- | --- | --- | --- |
| VASP | r2scan+rvv10 | 600 | Cs2Rb2Ag2Br2F4 | 24.912 | 12 | −184.02088 | −0.006 | 0.0309 |
| VASP | r2scan+rvv10 | 600 | Cs4Rb4Ag4Br4F8 | 37.201 | 5 | −357.79601 | 0.332 | 2.6972 |
| VASP | r2scan+rvv10 | 600 | Cs4Rb4Ag4Br4F8 | 24.861 | 5 | −367.04087 | 0.527 | 0.9871 |
| VASP | r2scan+rvv10 | 600 | Cs4Rb4Ag4Br4F8 | 28.532 | 5 | −364.03577 | −0.557 | 0.9667 |
| VASP | r2scan+rvv10 | 600 | Cs4Rb4Ag4Br4F8 | 34.564 | 6 | −360.76551 | −1.098 | 1.7423 |
| VASP | r2scan+rvv10 | 600 | Cs4Rb4Ag4Br4F8 | 35.248 | 5 | −360.08309 | −0.585 | 2.1878 |
| VASP | r2scan+rvv10 | 600 | Cs4Rb4Ag4Br4F8 | 33.035 | 5 | −361.16851 | −0.459 | 1.5470 |
| VASP | r2scan+rvv10 | 600 | Cs4Rb4Ag4Br4F8 | 35.322 | 5 | −360.05972 | −1.040 | 3.2939 |
| VASP | r2scan+rvv10 | 600 | Cs4Rb4Ag4Br4F8 | 28.707 | 6 | −363.95690 | 0.654 | 1.8920 |
| VASP | r2scan+rvv10 | 600 | Cs4Rb4Ag4Br4F8 | 30.585 | 5 | −362.19015 | 0.186 | 3.4718 |
| VASP | r2scan+rvv10 | 600 | Cs4Rb4Ag4Br4F8 | 27.179 | 5 | −365.52607 | −0.546 | 1.2176 |
| VASP | r2scan+rvv10 | 600 | Cs4Rb4Ag4Br4F8 | 26.533 | 5 | −366.67137 | −0.430 | 1.0337 |
| VASP | r2scan+rvv10 | 600 | Cs4Rb4Ag4Br4F8 | 28.566 | 6 | −362.60612 | 0.306 | 2.1395 |
| VASP | r2scan+rvv10 | 600 | Cs4Rb4Ag4Br4F8 | 26.402 | 5 | −366.00346 | −0.586 | 1.5783 |
| VASP | r2scan+rvv10 | 600 | Cs4Rb4Ag4Br4F8 | 40.038 | 5 | −358.71375 | −1.693 | 1.6485 |
| VASP | r2scan+rvv10 | 600 | Cs4Rb4Ag4Br4F8 | 27.494 | 5 | −365.76000 | −0.653 | 1.0078 |
| VASP | r2scan+rvv10 | 600 | Cs4Rb4Ag4Br4F8 | 35.462 | 6 | −360.63590 | −1.845 | 1.3382 |
| VASP | r2scan+rvv10 | 600 | Cs4Rb4Ag4Br4F8 | 36.459 | 5 | −360.70524 | −1.374 | 1.7810 |
| VASP | r2scan+rvv10 | 600 | Cs4Rb4Ag4Br4F8 | 32.768 | 5 | −359.39887 | −0.579 | 2.9033 |
